# Phonons of S in DFT: Ca2Hf3Se8S24

Calculated with VASP (r²SCAN+rVV10) and phonopy.

## The displacements

| Run | Atom | Displacement (Å) | Energy above the undisplaced cell (meV) | Restoring force over displacement (eV/Å²) | Electronic steps |
| --- | --- | --- | --- | --- | --- |
| 1 | S 1 | 0.0000 −0.0200 0.0000 | 2.38 | 12.154 | 10 |
| 2 | S 1 | 0.0000 −0.0093 0.0177 | 1.67 | 7.962 | 10 |
| 3 | S 1 | −0.0185 −0.0076 0.0000 | 2.68 | 9.775 | 10 |
| 4 | S 25 | 0.0000 −0.0200 0.0000 | 1.25 | 4.263 | 10 |
| 5 | S 25 | 0.0000 −0.0093 0.0177 | 2.17 | 12.456 | 10 |
| 6 | S 25 | −0.0185 −0.0076 0.0000 | 1.67 | 10.740 | 10 |
| 7 | S 49 | 0.0000 −0.0200 0.0000 | 2.10 | 11.864 | 10 |
| 8 | S 49 | 0.0000 −0.0093 0.0177 | 2.29 | 10.996 | 10 |
| 9 | S 49 | −0.0185 −0.0076 0.0000 | 0.95 | 4.142 | 10 |
| 10 | S 73 | 0.0000 −0.0200 0.0000 | 2.08 | 8.916 | 10 |
| 11 | S 73 | 0.0000 −0.0093 0.0177 | 1.37 | 4.617 | 10 |
| 12 | S 73 | −0.0185 −0.0076 0.0000 | 2.20 | 11.962 | 10 |
| 13 | S 1 | 0.0000 0.0200 0.0000 | 2.71 | 13.318 | 10 |
| 14 | S 1 | 0.0000 0.0093 −0.0177 | 1.47 | 7.721 | 10 |
| 15 | S 1 | 0.0185 0.0076 0.0000 | 1.17 | 9.496 | 10 |
| 16 | S 25 | 0.0000 0.0200 0.0000 | 0.46 | 4.277 | 10 |
| 17 | S 25 | 0.0000 0.0093 −0.0177 | 2.68 | 11.843 | 10 |
| 18 | S 25 | 0.0185 0.0076 0.0000 | 2.73 | 11.251 | 10 |
| 19 | S 49 | 0.0000 0.0200 0.0000 | 2.75 | 12.390 | 10 |
| 20 | S 49 | 0.0000 0.0093 −0.0177 | 2.30 | 11.943 | 10 |
| 21 | S 49 | 0.0185 0.0076 0.0000 | 0.72 | 4.185 | 10 |
| 22 | S 73 | 0.0000 0.0200 0.0000 | 1.42 | 8.570 | 10 |
| 23 | S 73 | 0.0000 0.0093 −0.0177 | 0.46 | 4.538 | 10 |
| 24 | S 73 | 0.0185 0.0076 0.0000 | 2.81 | 13.099 | 10 |

## The run that the report quotes

```
DAV:   4    -0.751072375465E+03    0.42877E-02   -0.47430E-02   864   0.315E-01    0.315E-01
DAV:   5    -0.751072487171E+03   -0.11171E-03   -0.35981E-03  1024   0.863E-02    0.217E-01
DAV:   6    -0.751072502431E+03   -0.15260E-04   -0.36342E-04   896   0.300E-02    0.653E-02
DAV:   7    -0.751072551584E+03   -0.49153E-04   -0.11506E-04   880   0.168E-02    0.260E-02
DAV:   8    -0.751072544587E+03    0.69972E-05   -0.16055E-05   856   0.627E-03    0.803E-03
DAV:   9    -0.751072549214E+03   -0.46278E-05   -0.42514E-06   512   0.331E-03    0.373E-03
DAV:  10    -0.751072548545E+03    0.66930E-06   -0.12370E-06   496   0.203E-03
   1 F= -.75107255E+03 E0= -.75107255E+03  d E =-.371275E-12
```

```
  FREE ENERGIE OF THE ION-ELECTRON SYSTEM (eV)
  ---------------------------------------------------
  free  energy   TOTEN  =      -751.07254855 eV

  energy  without entropy=     -751.07254855  energy(sigma->0) =     -751.07254855
 POSITION                                       TOTAL-FORCE (eV/Angst)
 -----------------------------------------------------------------------------------
    -13.13314    -10.52432      7.91046         0.023766     -0.271357     -0.030615
     -7.96156    -16.90464      7.91046         0.041692     -0.004725     -0.007266
     -2.78998    -10.54432      7.91046         0.041759     -0.004722     -0.007449
    -13.13314     -8.53664      4.27472         0.041990      0.005486      0.006088
     -7.96156    -14.89695      4.27472         0.041729      0.004971      0.007351
     -2.78998     -8.53664      4.27472         0.041740      0.004969      0.007338
    -12.72476    -10.54432      4.27472        -0.041402     -0.005455      0.007619
     -7.55318    -16.90464      4.27472        -0.041726     -0.005139      0.007513
     -2.38160    -10.54432      4.27472        -0.041749     -0.005296      0.007573
    -12.72476    -21.25727      7.91046        -0.058115      0.222798     -0.020988
     -7.55318    -14.89695      7.91046        -0.041675      0.005063     -0.007486
     -2.38160     -8.53664      7.91046        -0.041863      0.004987     -0.007497
    -10.13897    -11.71680     10.36731        -0.042625      0.004698      0.006650
     -4.96739    -18.07711     10.36731        -0.041666      0.004776      0.007413
    -15.31055    -18.07711     10.36731        -0.041525      0.005204      0.007471
    -15.31055    -13.72448      1.81787        -0.041610     -0.005106     -0.007463
    -10.13897     -7.36416      1.81787        -0.041732     -0.004972     -0.007340
     -4.96739    -13.72448      1.81787        -0.041798     -0.004991     -0.007342
     -0.20419     -5.35648      1.81787         0.041703      0.005163     -0.007421
    -10.54735     -5.35648      1.81787         0.041853      0.005163     -0.007445
     -5.37577    -11.71680      1.81787         0.041812      0.005228     -0.007550
    -10.54735    -13.72448     10.36731         0.041893     -0.005813      0.007478
     -5.37577    -20.08480     10.36731         0.041677     -0.004960      0.007394
     -0.20419    -13.72448     10.36731         0.042252     -0.005824      0.006677
    -14.67984    -10.91948      9.21366        -0.049815      0.041300      0.047073
     -9.50826    -17.27980      9.21366        -0.035099      0.019949      0.027059
     -4.33668    -10.91948      9.21366        -0.035237      0.019916      0.027104
    -14.67984     -8.16148      2.97151        -0.035760     -0.019930     -0.026922
     -9.50826    -14.52180      2.97151        -0.035149     -0.020310     -0.026803
     -4.33668     -8.16148      2.97151        -0.035229     -0.020310     -0.026922
    -11.17806    -10.91948      2.97151         0.035202      0.019976     -0.026711
     -6.00648     -4.55916      2.97151         0.035100      0.019997     -0.026902
     -0.83490    -10.91948      2.97151         0.035107      0.020037     -0.026651
    -11.17806    -20.88212      9.21366         0.081125     -0.007143      0.066046
     -6.00648    -14.52180      9.21366         0.035199     -0.020193      0.027047
     -0.83490     -8.16148      9.21366         0.035513     -0.019888      0.027022
     -8.59227    -11.34164      9.06410         0.035203     -0.019406     -0.027263
     -3.42069    -17.70196      9.06410         0.035341     -0.019750     -0.026983
    -13.76385    -17.70196      9.06410         0.034928     -0.019314     -0.026716
    -13.76385    -14.09964      3.12107         0.035226      0.020466      0.026371
     -8.59227     -7.73932      3.12107         0.035072      0.020386      0.026767
     -3.42069    -14.09964      3.12107         0.035219      0.020399      0.026932
     -1.75089     -4.98132      3.12107        -0.035166     -0.019922      0.026857
    -12.09405    -17.70196      3.12107        -0.035111     -0.019963      0.026714
     -6.92247    -11.34164      3.12107        -0.035132     -0.020077      0.026945
    -12.09405    -14.09964      9.06410        -0.034851      0.022909     -0.027513
     -6.92247     -7.73932      9.06410        -0.035301      0.020107     -0.026989
     -1.75089    -14.09964      9.06410        -0.035879      0.020399     -0.027028
    -13.87586    -11.55548     10.99346         0.020071     -0.006404     -0.029998
     -8.70428    -17.91580     10.99346         0.012495     -0.014674     -0.011077
     -3.53270    -11.55548     10.99346         0.012639     -0.014564     -0.010856
     -3.53270     -7.52547      1.19172         0.012409      0.014721      0.010814
    -13.87586     -7.52547      1.19172         0.012863      0.014394      0.010881
     -8.70428    -13.88579      1.19172         0.012564      0.014610      0.010705
    -11.98204    -11.55548      1.19172        -0.012968     -0.014686      0.010540
     -6.81046     -5.19517      1.19172        -0.012659     -0.014637      0.010753
     -1.63888    -11.55548      1.19172        -0.012776     -0.014382      0.010612
     -6.81046    -13.88579     10.99346        -0.012627      0.014862     -0.010687
     -1.63888     -7.52547     10.99346        -0.012746      0.014889     -0.010557
    -11.98204    -20.24611     10.99346        -0.011576      0.013575     -0.014966
     -9.39625    -10.70563      7.28431        -0.011750      0.014263      0.010954
     -4.22467    -17.06595      7.28431        -0.012633      0.014542      0.010892
    -14.56783    -17.06595      7.28431        -0.012494      0.014305      0.010861
    -14.56783    -14.73564      4.90087        -0.012021     -0.012795     -0.010136
     -9.39625     -8.37533      4.90087        -0.012209     -0.014798     -0.010896
     -4.22467    -14.73564      4.90087        -0.012533     -0.014689     -0.010739
     -0.94691     -4.34531      4.90087         0.012543      0.014920     -0.010843
    -11.29007    -17.06595      4.90087         0.012163      0.014032     -0.010574
     -6.11849    -10.70563      4.90087         0.012735      0.014670     -0.010775
    -11.29007    -14.73564      7.28431         0.012890     -0.014954      0.010505
     -6.11849     -8.37533      7.28431         0.012617     -0.014866      0.010647
     -0.94691    -14.73564      7.28431         0.012783     -0.014637      0.011516
    -13.85452    -16.34778      0.13359        -0.024926      0.012989     -0.013262
     -8.68294     -9.98746      0.13359        -0.018624      0.015613     -0.017225
     -3.51136     -3.62714      0.13359        -0.018657      0.015602     -0.017247
     -8.68295    -21.81414     12.05159        -0.018661     -0.015400      0.017174
     -3.51137    -15.45382     12.05159        -0.018554     -0.015445      0.017457
    -13.85453    -15.45382     12.05159        -0.018789     -0.015515      0.017285
    -12.00338    -16.34778     12.05159         0.018736      0.015711      0.017137
     -6.83180     -9.98746     12.05159         0.018556      0.015503      0.017278
     -1.66022    -16.34778     12.05159         0.018359      0.015410      0.016951
     -1.66021     -2.73318      0.13359         0.018443     -0.015346     -0.017253
    -12.00337    -15.45382      0.13359         0.018026     -0.014540     -0.021892
     -6.83179     -9.09350      0.13359         0.018426     -0.015295     -0.017233
     -9.41759    -12.27366      5.95900         0.018045     -0.015505      0.017331
     -4.24601     -5.91334      5.95900         0.018624     -0.015576      0.017223
    -14.58917    -18.63398      5.95900         0.018014     -0.015071      0.016706
    -14.58916    -13.16762      6.22618         0.019547      0.017331     -0.013834
     -9.41758    -19.52793      6.22618         0.018844      0.015144     -0.017217
     -4.24600    -13.16762      6.22618         0.018806      0.015438     -0.017265
     -0.92557     -5.91334      6.22618        -0.018489     -0.015745     -0.017624
    -11.26873    -18.63398      6.22618        -0.017950     -0.014323     -0.017008
     -6.09715    -12.27366      6.22618        -0.018672     -0.015549     -0.017228
    -11.26874    -13.16762      5.95900        -0.018955      0.016136      0.018801
     -6.09716     -6.80730      5.95900        -0.018442      0.015250      0.017254
     -0.92558    -13.16762      5.95900        -0.018373      0.015703      0.016881
 -----------------------------------------------------------------------------------
    total drift:                                0.000079     -0.000140     -0.000101
```

## Frequencies at the wave vectors that the supercell holds, in THz

(−0.333, 0.333, −0.333): 0.83 0.90 1.16 1.16 1.17 1.26 1.31 1.35 1.39 1.45 1.53 1.57 1.72 1.74 1.74 1.77 1.79 1.90 1.96 2.02 2.02 2.05 2.30 2.39 2.41 2.53 2.62 2.62 2.63 2.71 2.73 2.88 4.27 4.34 4.51 4.56 4.56 4.57 4.73 4.79 5.60 5.70 5.71 5.81 5.86 5.93 5.98 6.08 6.53 6.56 6.67 6.73 7.07 7.08 7.11 7.17 7.26 7.36 7.54 7.56 7.61 7.70 7.72 7.74 11.06 11.09 11.10 11.10 11.97 11.98 12.01 12.01 12.10 12.11 12.12 12.18 13.76 13.79 13.82 13.83 13.84 13.86 13.87 13.88 14.00 14.00 14.01 14.03 14.09 14.10 14.16 14.18 14.28 14.28 14.32 14.34
